# A search for the first reaction for S11: Lu3B8Sb5O24

Its self-consistent runs, the preliminary ones and those for corrections included. Energies and band edges depend on the cutoff and k-points, and different programs and functionals share no zero
| Program | Functional | Cutoff (eV) | Cell | Å³/atom | k-points | Energy (eV) | Pressure (GPa) | Largest force (eV/Å) |
| --- | --- | --- | --- | --- | --- | --- | --- | --- |
| VASP | r2scan+rvv10 (spin) | 500 | Sb8O12 | 16.799 | 8 | −300.57746 |  | 0.0768 |
| VASP | r2scan+rvv10 | 600 | Sb8O12 | 16.336 | 6 | −300.61835 | 0.066 | 0.0153 |
| VASP | r2scan+rvv10 | 600 | Sb8O12 | 16.336 | 18 | −300.62714 | 0.058 | 0.0168 |
| VASP | r2scan+rvv10 (spin) | 500 | Lu12B20O48 | 9.002 | 4 | −1126.08541 |  | 0.2871 |
| VASP | r2scan+rvv10 | 600 | Lu12B20O48 | 9.015 | 3 | −1126.11354 | 0.077 | 0.0192 |
| VASP | r2scan+rvv10 | 600 | Lu12B20O48 | 9.015 | 14 | −1126.11597 | 0.380 | 0.0177 |
| VASP | r2scan+rvv10 (spin) | 500 | B3Sb1O6 | 11.191 | 17 | −104.93920 |  | 0.0986 |
| VASP | r2scan+rvv10 | 600 | B3Sb1O6 | 10.706 | 12 | −104.98718 | −0.053 | 0.0099 |
| VASP | r2scan+rvv10 | 600 | B3Sb1O6 | 10.706 | 57 | −104.98760 | −0.067 | 0.0105 |
| VASP | r2scan+rvv10 (spin) | 500 | Sb8O12 | 18.829 | 3 | −300.31503 |  | 0.0117 |
| VASP | r2scan+rvv10 | 600 | Sb8O12 | 17.200 | 3 | −300.48100 | −0.006 | 0.0084 |
| VASP | r2scan+rvv10 | 600 | Sb8O12 | 17.200 | 8 | −300.53118 | −0.085 | 0.0261 |
| VASP | r2scan+rvv10 (spin) | 500 | Sb4O8 | 12.907 | 13 | −166.10136 |  | 0.0463 |
| VASP | r2scan+rvv10 | 600 | Sb4O8 | 12.703 | 12 | −166.12625 | 0.141 | 0.0151 |
| VASP | r2scan+rvv10 | 600 | Sb4O8 | 12.703 | 42 | −166.12320 | 0.115 | 0.0170 |
| VASP | r2scan+rvv10 (spin) | 500 | Sb4Pt10 | 18.166 | 8 | −615.89546 |  | 0.1871 |
| VASP | r2scan+rvv10 | 600 | Sb4Pt10 | 17.933 | 12 | −616.07902 | −0.038 | 0.0120 |
| VASP | r2scan+rvv10 (spin) | 500 | Sb4Pt10 | 17.933 | 24 | −615.97119 |  | 0.0735 |
| VASP | r2scan+rvv10 | 500 | Sb4Pt10 | 17.933 | 24 | −615.97120 |  | 0.0672 |
| VASP | r2scan+rvv10 | 600 | Sb4Pt10 | 17.933 | 51 | −616.03803 | −0.063 | 0.0597 |
| VASP | r2scan+rvv10 (spin) | 500 | Sb4Pt6 | 19.434 | 11 | −411.42859 |  | 0.1221 |
| VASP | r2scan+rvv10 | 600 | Sb4Pt6 | 19.083 | 13 | −411.45405 | 0.090 | 0.0180 |
| VASP | r2scan+rvv10 (spin) | 500 | Sb4Pt6 | 19.083 | 30 | −411.35537 |  | 0.0490 |
| VASP | r2scan+rvv10 | 500 | Sb4Pt6 | 19.083 | 30 | −411.35538 |  | 0.0534 |
| VASP | r2scan+rvv10 | 600 | Sb4Pt6 | 19.083 | 48 | −411.39674 | 0.188 | 0.0228 |
